# Inelastic neutron scattering: V2Fe5Te2S8, polymorph S604

The nominal charges in V2Fe5Te2S8 are V +5, Fe +2, Te -2 and S -2.

Inelastic neutron scattering of polymorph S604: peaks of a powder's coherent one-phonon spectrum at 20 K, from the learned potential's phonons, averaged over Q from 2 to 10 1/Å
A peak is a bin, 0.54 meV wide, that stands over three combined standard errors above the dip between it and any higher one. The search starts after the first bin that lies wholly above 0.1 THz, and at most the ten highest are listed.
| Energy (meV) | THz | S (fm² per meV and atom) | Standard error of S over ten batches of directions |
| --- | --- | --- | --- |
| 3.5 | 0.85 | 0.0861 | ±0.0047 |
| 6.2 | 1.51 | 0.0944 | ±0.0051 |
| 10.0 | 2.43 | 0.2522 | ±0.0034 |
| 12.8 | 3.09 | 0.2506 | ±0.0064 |
| 16.0 | 3.87 | 0.2457 | ±0.0074 |
| 19.8 | 4.79 | 0.1267 | ±0.0048 |
| 29.6 | 7.16 | 0.0283 | ±0.0010 |
| 31.2 | 7.55 | 0.0290 | ±0.0007 |
| 33.9 | 8.21 | 0.0284 | ±0.0008 |
| 35.6 | 8.60 | 0.0297 | ±0.0008 |

Limits and warnings
The bars cover the sampling alone. Incoherent scattering, absorption, scattering by several phonons and the modes' widths are left out, as is which Q and E an instrument can reach.
With the force constants interpolated between the supercell's own wave vectors, S604 has imaginary modes down to 2.02i THz, which are left out of any sum that meets them. At q = (1/5, −4/15, −4/15) in the conventional cell's reciprocal axes, interpolation gives 2.02i THz, and a supercell that holds that wave vector gives 2.01i THz. So the structure may distort when cold, and values that hang on the lowest modes are unsure.
In S604 47% of the rms force at 600 K isn't harmonic, so its values at that temperature and above are rough.
No separate long-range electric term is added to the phonons, so the splitting of longitudinal from transverse optical modes is missing at Γ and rough near it.
The potential has no spins, and magnetic scattering is left out.

Wall time and hardware
The phonons, the pair distributions and the neutron spectra together, in the learned potential, for S604 (34 atoms in the cell): 52 s on one H100 and 20 CPU cores, both shared with up to five other calculations.


Relaxed in the learned potential, S604 has the same structure as S693 and S651, with no atom over 0.01 Å from its counterpart. So
  these values are that one structure's, and can't tell those polymorphs apart.